# Phonons of NiBr2 in DFT: NiH2BrN

Calculated with VASP (r²SCAN+rVV10) and phonopy.

## The displacements

| Run | Atom | Displacement (Å) | Energy above the undisplaced cell (meV) | Restoring force over displacement (eV/Å²) | Electronic steps |
| --- | --- | --- | --- | --- | --- |
| 1 | Ni 1 | −0.0067 −0.0116 −0.0149 | 1.21 | 5.976 | 21 |
| 2 | Br 19 | −0.0067 −0.0116 −0.0149 | 1.10 | 5.500 | 20 |
| 3 | Br 19 | 0.0067 0.0116 0.0149 | 1.07 | 5.340 | 21 |
| 4 | Ni 1 | 0.0067 0.0116 0.0149 | 1.21 | 5.979 | 20 |

## The run that the report quotes

```
DAV:  14    -0.730831499699E+03   -0.34798E-02   -0.34375E-02 20880   0.287E+00    0.209E-01
DAV:  15    -0.730830916192E+03    0.58351E-03   -0.47364E-03 21352   0.109E+00    0.840E-02
DAV:  16    -0.730830675143E+03    0.24105E-03   -0.13805E-03 21112   0.287E-01    0.414E-02
DAV:  17    -0.730830665686E+03    0.94577E-05   -0.17437E-04 20856   0.171E-01    0.237E-02
DAV:  18    -0.730830588288E+03    0.77397E-04   -0.19158E-05 13976   0.673E-02    0.133E-02
DAV:  19    -0.730830567156E+03    0.21132E-04   -0.18018E-05 12968   0.572E-02    0.609E-03
DAV:  20    -0.730830566297E+03    0.85903E-06   -0.63774E-06  9384   0.330E-02
   1 F= -.73083057E+03 E0= -.73083057E+03  d E =-.105364E-48  mag=    36.0000
```

```
  FREE ENERGIE OF THE ION-ELECTRON SYSTEM (eV)
  ---------------------------------------------------
  free  energy   TOTEN  =      -730.83056630 eV

  energy  without entropy=     -730.83056630  energy(sigma->0) =     -730.83056630
 POSITION                                       TOTAL-FORCE (eV/Angst)
 -----------------------------------------------------------------------------------
      0.00000      0.00000      0.00000        -0.003297     -0.031112     -0.028352
     -7.29070      0.00000      0.00000        -0.000534     -0.000363     -0.000877
     -3.64535      0.00000      0.00000         0.001276      0.000483     -0.000777
     -7.29070     -6.31393      0.00000        -0.015591      0.001170     -0.018173
     -3.64535     -6.31393      0.00000        -0.000180     -0.003852     -0.008499
    -10.93605     -6.31393      0.00000         0.000683      0.000438     -0.000885
     -9.11337     -3.15697      0.00000        -0.001155      0.000190     -0.001384
     -5.46802     -3.15697      0.00000        -0.000204      0.000796     -0.000854
     -1.82267     -3.15697      0.00000         0.001311      0.001013     -0.001023
      0.00000      0.00000     -6.10154        -0.000118     -0.000193      0.000285
     -7.29070      0.00000     -6.10154         0.000319     -0.000217      0.000252
     -3.64535      0.00000     -6.10154        -0.000033     -0.000092      0.000430
     -7.29070     -6.31393     -6.10154        -0.000318     -0.000156      0.000341
     -3.64535     -6.31393     -6.10154         0.000172     -0.000136      0.000409
    -10.93605     -6.31393     -6.10154         0.000173     -0.000023      0.000108
     -9.11337     -3.15697     -6.10154        -0.000147      0.000090     -0.000062
     -5.46802     -3.15697     -6.10154        -0.000010      0.000704      0.000224
     -1.82267     -3.15697     -6.10154         0.000176      0.000160      0.000203
     -5.47470     -7.37781    -10.80031         0.035017      0.061699      0.084891
    -12.75872     -7.36625    -10.78542        -0.005790      0.000330      0.000502
     -9.11337     -7.36625    -10.78542        -0.004711      0.000144      0.000228
     -7.29070     -4.20929    -10.78542         0.004125     -0.004170      0.001657
     -3.64535     -4.20929    -10.78542        -0.005784     -0.009047      0.001242
    -10.93605     -4.20929    -10.78542        -0.000050     -0.000168     -0.000563
     -9.11337     -1.05232    -10.78542         0.003943     -0.003402      0.001404
     -5.46803     -1.05232    -10.78542        -0.000064     -0.000063     -0.000559
     -1.82268     -1.05232    -10.78542        -0.005871     -0.008387      0.000617
     -5.46802     -7.36625     -4.68388         0.000017      0.000038     -0.000817
    -12.75872     -7.36625     -4.68388        -0.000059     -0.000042     -0.000918
     -9.11337     -7.36625     -4.68388        -0.000036      0.000000     -0.000959
     -7.29070     -4.20929     -4.68388         0.000085     -0.000037     -0.000981
     -3.64535     -4.20929     -4.68388        -0.000220     -0.000035     -0.000846
    -10.93605     -4.20929     -4.68388         0.000085     -0.000026     -0.000877
     -9.11337     -1.05232     -4.68388         0.000130     -0.000072     -0.000898
     -5.46803     -1.05232     -4.68388        -0.000106     -0.000129     -0.000808
     -1.82268     -1.05232     -4.68388        -0.000003     -0.000011     -0.000896
    -14.58139     -8.41857     -7.51919        -0.001347      0.000990     -0.001260
    -10.93604     -8.41857     -7.51919        -0.000026     -0.000106      0.000697
     -7.29069     -8.41857     -7.51919         0.000570      0.000440      0.000020
     -5.46802     -5.26161     -7.51919         0.000099     -0.002538     -0.002484
    -12.75872     -5.26161     -7.51919        -0.000049      0.000004      0.000756
     -9.11337     -5.26161     -7.51919        -0.000012      0.000120      0.000789
     -7.29070     -2.10464     -7.51919         0.000073     -0.000139      0.000841
     -3.64535     -2.10464     -7.51919        -0.000155      0.000036      0.000882
    -10.93604     -2.10464     -7.51919         0.000097     -0.000034      0.000715
    -14.58139     -8.41857     -1.41766         0.009969     -0.001900     -0.010257
    -10.93604     -8.41857     -1.41766        -0.000019      0.000114      0.000982
     -7.29069     -8.41857     -1.41766        -0.013737     -0.005939     -0.017825
     -5.46802     -5.26161     -1.41766         0.001714      0.004433     -0.002668
    -12.75872     -5.26161     -1.41766        -0.000362      0.000243      0.002264
     -9.11337     -5.26161     -1.41766        -0.000496      0.001289      0.001340
     -7.29070     -2.10464     -1.41766         0.000053     -0.000102      0.000955
     -3.64535     -2.10464     -1.41766        -0.000087     -0.000137      0.000907
    -10.93604     -2.10464     -1.41766         0.000484     -0.002298      0.000558
 -----------------------------------------------------------------------------------
    total drift:                               -0.000152      0.000354      0.000374
```

## Frequencies at the wave vectors that the supercell holds, in THz

(0.000, 0.000, 0.500): 0.59 0.59 1.29 3.17 3.17 4.93 5.44 5.44 6.91

(0.000, 0.333, 0.000): 2.04 2.37 3.43 3.57 4.37 4.90 5.39 5.46 6.62

(0.000, 0.333, 0.500): 2.05 2.42 3.42 3.43 4.50 4.92 5.36 5.45 6.49

(0.333, 0.333, 0.000): 2.97 3.66 3.66 4.17 4.17 4.85 5.13 5.90 5.90

(0.333, 0.333, 0.500): 3.09 3.50 3.50 4.23 4.23 4.77 5.16 6.00 6.00

Further known sources of error: the phonons' missing dipole–dipole term.
